# Thermal expansion and heat capacity: Ga2Sb5F21, polymorph S114

The nominal charges in Ga2Sb5F21 are Ga +3, Sb +3 and F -1.

Thermal expansion and heat capacity of polymorph S114, from harmonic phonons in the learned potential
| At 300 K | Value | Error bar | The bar covers |
| --- | --- | --- | --- |
| Volume expansion, first order (10⁻⁶/K) | 74.1 | ±2.1 | supercell, mesh and strain; the two theories |
| Volume expansion, quasi-harmonic over volume (10⁻⁶/K) | 74.1 | ±1.0 | the two theories; the fit's range |
| Grüneisen parameter, αBV/Cv | 0.72 | ±0.02 | supercell, mesh and strain; the two theories |
| Cp (J/(K mol of atoms)) | 21.39 | ±0.02 | supercell, mesh and strain; the expansion's bar |
| Vibrational entropy (J/(K mol of atoms)) | 28.41 | ±0.02 | supercell, mesh and strain |
| Static bulk modulus (GPa) | 21.7 | ±0.1 | supercell, mesh and strain |
| Bulk modulus, quasi-harmonic over volume (GPa) | 21.0 | ±0.2 | the fit's range |
| Cp (J/(g K)) | 0.522 | ±0.001 | supercell, mesh and strain; the expansion's bar |
| Debye temperature of the hot limit, from the mean square frequency (K) | 603 | not calculated | nothing |

Linear expansion of S114 at 300 K, to first order (10⁻⁶/K)
| Run | Along a | Along b | Along c | Least principal value | Middle | Greatest |
| --- | --- | --- | --- | --- | --- | --- |
| Main | 30.2 | 45.0 | 19.5 | −24.8 | 30.1 | 68.8 |
| Repeated with other settings | 31.7 | 39.4 | 19.9 | −23.5 | 32.8 | 62.7 |

Against temperature
| T (K) | Volume expansion, first order (10⁻⁶/K) | Volume expansion, quasi-harmonic over volume (10⁻⁶/K) | Cp, first order (J/(g K)) | Bulk modulus, quasi-harmonic over volume (GPa) |
| --- | --- | --- | --- | --- |
| 100 | 51.9 | 51.7 | 0.286 | 21.7 |
| 200 | 68.9 | 68.6 | 0.446 | 21.4 |
| 300 | 74.1 | 74.1 | 0.522 | 21.0 |
| 400 | 76.2 | 76.5 | 0.561 | 20.7 |

Sources of the error bar on the first-order volume expansion of S114, added in quadrature
| Source | Arithmetic | Change (10⁻⁶/K) |
| --- | --- | --- |
| supercell, mesh and strain | 72.01 − 74.10 | −2.09 |
| the two theories | 74.10 − 74.10 | 0.00 |

Limits and warnings
No bar covers anharmonicity beyond the quasi-harmonic level or the functional's error.
With the force constants interpolated between the supercell's own wave vectors, S114 has imaginary modes down to 0.47i THz, which are left out of any sum that meets them. At q = (0, −1/12, −1/3) in the conventional cell's reciprocal axes, interpolation gives 0.47i THz, and a supercell that holds that wave vector gives 0.20 THz. So that mode is an artefact of the interpolation. False softness tends to overstate the atoms' thermal motion, and makes other values that hang on the lowest modes less sure.
In S114 43% of the rms force at 300 K isn't harmonic, so its values at that temperature and above are rough.
No separate long-range electric term is added to the phonons, so the splitting of longitudinal from transverse optical modes is missing at Γ and rough near it.
Values above room temperature assume that the phase survives.

Wall time and hardware
The relaxation and the phonons at rest, under strain and at each volume, with their tests, in the learned potential, for S114 (56 atoms in the cell): 162 s on one H100 and 20 CPU cores, both shared with up to five other calculations.
